# A pull to the peak of the stress for S39: CsPoF3

Its self-consistent runs, the preliminary ones and those for corrections included. Energies and band edges depend on the cutoff and k-points, and different programs and functionals share no zero. A gap that is reported also takes in k-points off these meshes. More runs aren't shown, and the results use them
| Program | Functional | Cutoff (eV) | Cell | Å³/atom | k-points | Energy (eV) | Band edges on its mesh (eV) | Pressure (GPa) | Largest force (eV/Å) |
| --- | --- | --- | --- | --- | --- | --- | --- | --- | --- |
| Our DFT code | r2scan+rvv10 | 500 | Cs8Po8F24 | 24.028 | 21 | −200136.83716 | 6.0207 6.5802 | −0.049 | 0.0009 |
| Our DFT code | r2scan+rvv10 | 500 | Cs8Po8F24 | 24.269 | 21 | −200136.82878 | 5.9179 6.4879 | −0.204 | 0.0015 |
| Our DFT code | r2scan+rvv10 | 500 | Cs8Po8F24 | 24.269 | 21 | −200136.82831 | 5.9113 6.4870 | −0.211 | 0.0013 |
| Our DFT code | r2scan+rvv10 | 500 | Cs8Po8F24 | 24.027 | 21 | −200136.83082 | 6.0211 6.5673 | −0.015 | 0.0016 |
| Our DFT code | r2scan+rvv10 | 500 | Cs8Po8F24 | 24.027 | 21 | −200136.83067 | 6.0204 6.5780 | −0.034 | 0.0013 |
| Our DFT code | r2scan+rvv10 | 500 | Cs8Po8F24 | 24.027 | 21 | −200136.83109 | 6.0205 6.5780 | −0.047 | 0.0008 |
| Our DFT code | r2scan+rvv10 | 500 | Cs8Po8F24 | 24.009 | 21 | −200136.83770 | 6.0291 6.5930 | −0.051 | 0.0018 |
| Our DFT code | r2scan+rvv10 | 500 | Cs8Po8F24 | 24.248 | 21 | −200136.77975 |  | −0.168 | 0.0019 |
| Our DFT code | r2scan+rvv10 | 500 | Cs8Po8F24 | 24.240 | 21 | −200136.77998 |  | −0.169 | 0.0015 |
| Our DFT code | r2scan+rvv10 | 500 | Cs8Po8F24 | 24.503 | 21 | −200136.59953 |  | −0.357 | 0.0015 |
| Our DFT code | r2scan+rvv10 | 500 | Cs8Po8F24 | 24.716 | 21 | −200136.29706 |  | −0.544 | 0.0014 |
| Our DFT code | r2scan+rvv10 | 500 | Cs8Po8F24 | 24.716 | 46 | −200136.30070 |  | −0.540 | 0.0020 |
| Our DFT code | r2scan+rvv10 | 500 | Cs8Po8F24 | 24.697 | 46 | −200136.30174 |  | −0.520 | 0.0017 |
| Our DFT code | r2scan+rvv10 | 500 | Cs8Po8F24 | 24.841 | 46 | −200135.92022 |  | −0.560 | 0.0010 |
| Our DFT code | r2scan+rvv10 | 500 | Cs8Po8F24 | 24.893 | 46 | −200135.93050 |  | −0.524 | 0.0018 |
| Our DFT code | r2scan+rvv10 | 500 | Cs8Po8F24 | 24.935 | 21 | −200135.92674 |  | −0.623 | 0.0015 |
| Our DFT code | r2scan+rvv10 | 500 | Cs8Po8F24 | 24.935 | 46 | −200135.93135 |  | −0.530 | 0.0016 |
| Our DFT code | r2scan+rvv10 | 500 | Cs8Po8F24 | 25.132 | 21 | −200135.48396 |  | −0.749 | 0.0011 |
| Our DFT code | r2scan+rvv10 | 500 | Cs8Po8F24 | 24.912 | 21 | −200135.51648 |  | −0.688 | 0.0014 |
| Our DFT code | r2scan+rvv10 | 500 | Cs8Po8F24 | 24.694 | 21 | −200135.53423 |  | −0.581 | 0.0016 |
| Our DFT code | r2scan+rvv10 | 500 | Cs8Po8F24 | 24.694 | 46 | −200135.55164 |  | −0.592 | 0.0019 |
| Our DFT code | r2scan+rvv10 | 500 | Cs8Po8F24 | 24.840 | 21 | −200135.55094 |  | −0.652 | 0.0006 |
| Our DFT code | r2scan+rvv10 | 500 | Cs8Po8F24 | 24.840 | 46 | −200135.56947 |  | −0.662 | 0.0016 |
| Our DFT code | r2scan+rvv10 | 500 | Cs8Po8F24 | 25.254 | 21 | −200135.58173 |  | −0.852 | 0.0018 |
| Our DFT code | r2scan+rvv10 | 500 | Cs8Po8F24 | 25.052 | 21 | −200135.59446 |  | −0.726 | 0.0018 |
| Our DFT code | r2scan+rvv10 | 500 | Cs8Po8F24 | 24.982 | 21 | −200135.59709 |  | −0.680 | 0.0013 |
| Our DFT code | r2scan+rvv10 | 500 | Cs8Po8F24 | 24.667 | 21 | −200135.57148 |  | −1.055 | 0.0278 |
| Our DFT code | r2scan+rvv10 | 500 | Cs8Po8F24 | 24.667 | 21 | −200135.57214 |  | −1.070 | 0.0014 |
| Our DFT code | r2scan+rvv10 | 500 | Cs8Po8F24 | 24.667 | 46 | −200135.58929 |  | −1.122 | 0.0014 |
| Our DFT code | r2scan+rvv10 | 500 | Cs8Po8F24 | 24.599 | 21 | −200135.73747 |  | −1.267 | 0.0012 |
| Our DFT code | r2scan+rvv10 | 500 | Cs8Po8F24 | 24.471 | 21 | −200135.85645 |  | −1.176 | 0.0028 |
